# Tests for magnetic moments: Ca2Hf3Se8S24

The nominal charges in Ca2Hf3Se8S24 are Ca +2, Hf +4, Se +4 and S -2.

Our DFT code, spin-polarised r²SCAN, polymorph S1, seeded moments: parallel (some lines and columns)
Crystal: 37 atoms, lattice volume = 947.251 Å³
Starting moments: Σ|m| = 37 μB on 37 of 37 sites
SCF iter   1: F=-115799.755989 eV  dr2=7.03e2  M=5.195 μB ∫|m|=6.023 μB
SCF iter   2: F=-116382.621263 eV  dr2=6.16e1  M=2.587 μB ∫|m|=3.761 μB
SCF iter  11: F=-116429.582092 eV  dr2=1.54e-3  M=0.000 μB ∫|m|=0.093 μB
SCF iter  21: F=-116429.583131 eV  dr2=5.84e-10  M=0.000 μB ∫|m|=0.000 μB
SCF converged after 21 iterations
Magnetization: 0.0000 μB (185.0000 up, 185.0000 down)
Absolute magnetization: 0.0000 μB (∫|ρ↑−ρ↓|, with the PAW one-centre terms)
E sigma→0 (E₀):  -116429.583131 eV

Our DFT code, spin-polarised r²SCAN, polymorph S1, seeded moments: opposed 1 (some lines and columns)
Crystal: 37 atoms, lattice volume = 947.251 Å³
Starting moments: Σ|m| = 37 μB on 37 of 37 sites
SCF iter   1: F=-115793.799693 eV  dr2=7.09e2  M=-0.901 μB ∫|m|=8.419 μB
SCF iter   2: F=-116398.659128 eV  dr2=4.48e1  M=0.049 μB ∫|m|=5.175 μB
SCF iter  10: F=-116429.581281 eV  dr2=1.09e-3  M=0.000 μB ∫|m|=0.197 μB
SCF iter  19: F=-116429.583131 eV  dr2=1.67e-9  M=0.000 μB ∫|m|=0.000 μB
SCF converged after 19 iterations
Magnetization: 0.0000 μB (185.0000 up, 185.0000 down)
Absolute magnetization: 0.0001 μB (∫|ρ↑−ρ↓|, with the PAW one-centre terms)
E sigma→0 (E₀):  -116429.583131 eV

Our DFT code, spin-polarised r²SCAN, polymorph S1, seeded moments: opposed 2 (some lines and columns)
Crystal: 37 atoms, lattice volume = 947.251 Å³
Starting moments: Σ|m| = 37 μB on 37 of 37 sites
SCF iter   1: F=-115796.831005 eV  dr2=7.05e2  M=0.435 μB ∫|m|=8.193 μB
SCF iter   2: F=-116413.725682 eV  dr2=2.60e1  M=0.000 μB ∫|m|=4.311 μB
SCF iter  11: F=-116429.582939 eV  dr2=9.53e-5  M=0.000 μB ∫|m|=0.068 μB
SCF iter  20: F=-116429.583131 eV  dr2=2.42e-10  M=0.000 μB ∫|m|=0.000 μB
SCF converged after 20 iterations
Magnetization: 0.0000 μB (185.0000 up, 185.0000 down)
Absolute magnetization: 0.0000 μB (∫|ρ↑−ρ↓|, with the PAW one-centre terms)
E sigma→0 (E₀):  -116429.583131 eV

Our DFT code, spin-polarised r²SCAN, polymorph S3, seeded moments: parallel (some lines and columns)
Crystal: 37 atoms, lattice volume = 932.431 Å³
Starting moments: Σ|m| = 37 μB on 37 of 37 sites
SCF iter   1: F=-115772.223823 eV  dr2=7.31e2  M=5.789 μB ∫|m|=6.577 μB
SCF iter   2: F=-116360.057023 eV  dr2=8.57e1  M=3.782 μB ∫|m|=4.675 μB
SCF iter  10: F=-116429.532863 eV  dr2=7.79e-3  M=0.000 μB ∫|m|=0.119 μB
SCF iter  19: F=-116429.535398 eV  dr2=8.75e-9  M=0.000 μB ∫|m|=0.000 μB
SCF converged after 19 iterations
Magnetization: 0.0000 μB (185.0000 up, 185.0000 down)
Absolute magnetization: 0.0001 μB (∫|ρ↑−ρ↓|, with the PAW one-centre terms)
E sigma→0 (E₀):  -116429.535398 eV

Our DFT code, spin-polarised r²SCAN, polymorph S3, seeded moments: opposed 1 (some lines and columns)
Crystal: 37 atoms, lattice volume = 932.431 Å³
Starting moments: Σ|m| = 37 μB on 37 of 37 sites
SCF iter   1: F=-115769.807120 eV  dr2=7.33e2  M=-0.546 μB ∫|m|=8.189 μB
SCF iter   2: F=-116381.043549 eV  dr2=6.37e1  M=-0.565 μB ∫|m|=5.623 μB
SCF iter  12: F=-116429.533528 eV  dr2=2.00e-3  M=0.000 μB ∫|m|=0.195 μB
SCF iter  23: F=-116429.535398 eV  dr2=4.31e-10  M=0.000 μB ∫|m|=0.000 μB
SCF converged after 23 iterations
Magnetization: 0.0000 μB (185.0000 up, 185.0000 down)
Absolute magnetization: 0.0000 μB (∫|ρ↑−ρ↓|, with the PAW one-centre terms)
E sigma→0 (E₀):  -116429.535398 eV

Our DFT code, spin-polarised r²SCAN, polymorph S3, seeded moments: opposed 2 (some lines and columns)
Crystal: 37 atoms, lattice volume = 932.431 Å³
Starting moments: Σ|m| = 37 μB on 37 of 37 sites
SCF iter   1: F=-115770.911358 eV  dr2=7.32e2  M=0.991 μB ∫|m|=7.907 μB
SCF iter   2: F=-116390.842931 eV  dr2=5.33e1  M=-0.163 μB ∫|m|=4.655 μB
SCF iter  11: F=-116429.533539 eV  dr2=2.78e-3  M=0.000 μB ∫|m|=0.169 μB
SCF iter  21: F=-116429.535398 eV  dr2=8.62e-10  M=0.000 μB ∫|m|=0.000 μB
SCF converged after 21 iterations
Magnetization: 0.0000 μB (185.0000 up, 185.0000 down)
Absolute magnetization: 0.0001 μB (∫|ρ↑−ρ↓|, with the PAW one-centre terms)
E sigma→0 (E₀):  -116429.535398 eV

Our DFT code, spin-polarised r²SCAN, polymorph S4, seeded moments: parallel (some lines and columns)
Crystal: 37 atoms, lattice volume = 982.390 Å³
Starting moments: Σ|m| = 37 μB on 37 of 37 sites
SCF iter   1: F=-115771.919002 eV  dr2=7.28e2  M=5.509 μB ∫|m|=6.369 μB
SCF iter   2: F=-116385.267011 eV  dr2=5.88e1  M=2.104 μB ∫|m|=3.437 μB
SCF iter  11: F=-116429.706153 eV  dr2=2.88e-3  M=0.000 μB ∫|m|=0.105 μB
SCF iter  21: F=-116429.706671 eV  dr2=1.53e-9  M=0.000 μB ∫|m|=0.000 μB
SCF converged after 21 iterations
Magnetization: 0.0000 μB (185.0000 up, 185.0000 down)
Absolute magnetization: 0.0000 μB (∫|ρ↑−ρ↓|, with the PAW one-centre terms)
E sigma→0 (E₀):  -116429.706671 eV

Our DFT code, spin-polarised r²SCAN, polymorph S4, seeded moments: opposed 1 (some lines and columns)
Crystal: 37 atoms, lattice volume = 982.390 Å³
Starting moments: Σ|m| = 37 μB on 37 of 37 sites
SCF iter   1: F=-115789.015006 eV  dr2=7.10e2  M=-0.085 μB ∫|m|=8.091 μB
SCF iter   2: F=-116397.349833 eV  dr2=4.66e1  M=-0.005 μB ∫|m|=4.841 μB
SCF iter  11: F=-116429.706505 eV  dr2=1.47e-4  M=0.000 μB ∫|m|=0.062 μB
SCF iter  20: F=-116429.706671 eV  dr2=4.67e-10  M=0.000 μB ∫|m|=0.000 μB
SCF converged after 20 iterations
Magnetization: 0.0000 μB (185.0000 up, 185.0000 down)
Absolute magnetization: 0.0001 μB (∫|ρ↑−ρ↓|, with the PAW one-centre terms)
E sigma→0 (E₀):  -116429.706671 eV

Our DFT code, spin-polarised r²SCAN, polymorph S4, seeded moments: opposed 2 (some lines and columns)
Crystal: 37 atoms, lattice volume = 982.390 Å³
Starting moments: Σ|m| = 37 μB on 37 of 37 sites
SCF iter   1: F=-115780.399082 eV  dr2=7.19e2  M=0.693 μB ∫|m|=7.833 μB
SCF iter   2: F=-116376.409271 eV  dr2=6.91e1  M=1.113 μB ∫|m|=5.211 μB
SCF iter  12: F=-116429.705751 eV  dr2=2.71e-3  M=0.000 μB ∫|m|=0.161 μB
SCF iter  23: F=-116429.706671 eV  dr2=6.60e-10  M=0.000 μB ∫|m|=0.000 μB
SCF converged after 23 iterations
Magnetization: 0.0000 μB (185.0000 up, 185.0000 down)
Absolute magnetization: 0.0000 μB (∫|ρ↑−ρ↓|, with the PAW one-centre terms)
E sigma→0 (E₀):  -116429.706671 eV

Our DFT code, spin-polarised r²SCAN, polymorph S22, seeded moments: parallel (some lines and columns)
Crystal: 37 atoms, lattice volume = 984.331 Å³
Starting moments: Σ|m| = 37 μB on 37 of 37 sites
SCF iter   1: F=-115795.636415 eV  dr2=7.03e2  M=5.148 μB ∫|m|=6.061 μB
SCF iter   2: F=-116388.134163 eV  dr2=5.59e1  M=1.735 μB ∫|m|=3.194 μB
SCF iter  11: F=-116429.570641 eV  dr2=3.24e-3  M=0.000 μB ∫|m|=0.123 μB
SCF iter  21: F=-116429.571389 eV  dr2=2.15e-9  M=0.000 μB ∫|m|=0.000 μB
SCF converged after 21 iterations
Magnetization: 0.0000 μB (185.0000 up, 185.0000 down)
Absolute magnetization: 0.0001 μB (∫|ρ↑−ρ↓|, with the PAW one-centre terms)
E sigma→0 (E₀):  -116429.571389 eV

Our DFT code, spin-polarised r²SCAN, polymorph S22, seeded moments: opposed 1 (some lines and columns)
Crystal: 37 atoms, lattice volume = 984.331 Å³
Starting moments: Σ|m| = 37 μB on 37 of 37 sites
SCF iter   1: F=-115806.427891 eV  dr2=6.92e2  M=-0.104 μB ∫|m|=7.812 μB
SCF iter   2: F=-116403.588120 eV  dr2=3.89e1  M=-0.000 μB ∫|m|=4.724 μB
SCF iter  11: F=-116429.571214 eV  dr2=1.00e-4  M=0.000 μB ∫|m|=0.066 μB
SCF iter  20: F=-116429.571389 eV  dr2=6.30e-10  M=0.000 μB ∫|m|=0.000 μB
SCF converged after 20 iterations
Magnetization: 0.0000 μB (185.0000 up, 185.0000 down)
Absolute magnetization: 0.0001 μB (∫|ρ↑−ρ↓|, with the PAW one-centre terms)
E sigma→0 (E₀):  -116429.571389 eV

Our DFT code, spin-polarised r²SCAN, polymorph S22, seeded moments: opposed 2 (some lines and columns)
Crystal: 37 atoms, lattice volume = 984.331 Å³
Starting moments: Σ|m| = 37 μB on 37 of 37 sites
SCF iter   1: F=-115798.711095 eV  dr2=7.00e2  M=0.211 μB ∫|m|=7.872 μB
SCF iter   2: F=-116396.953915 eV  dr2=4.20e1  M=1.118 μB ∫|m|=4.872 μB
SCF iter  11: F=-116429.571465 eV  dr2=2.23e-3  M=0.000 μB ∫|m|=0.084 μB
SCF iter  20: F=-116429.571389 eV  dr2=2.04e-9  M=0.000 μB ∫|m|=0.000 μB
SCF converged after 20 iterations
Magnetization: 0.0000 μB (185.0000 up, 185.0000 down)
Absolute magnetization: 0.0001 μB (∫|ρ↑−ρ↓|, with the PAW one-centre terms)
E sigma→0 (E₀):  -116429.571389 eV

Our DFT code, spin-polarised r²SCAN, polymorph S5, seeded moments: parallel (some lines and columns)
Crystal: 37 atoms, lattice volume = 922.355 Å³
Starting moments: Σ|m| = 37 μB on 37 of 37 sites
SCF iter   1: F=-115765.978058 eV  dr2=7.37e2  M=6.300 μB ∫|m|=6.854 μB
SCF iter   2: F=-116362.678622 eV  dr2=8.23e1  M=3.937 μB ∫|m|=4.811 μB
SCF iter  11: F=-116429.415056 eV  dr2=1.55e-3  M=0.000 μB ∫|m|=0.073 μB
SCF iter  20: F=-116429.416241 eV  dr2=9.48e-10  M=0.000 μB ∫|m|=0.000 μB
SCF converged after 20 iterations
Magnetization: 0.0000 μB (185.0000 up, 185.0000 down)
Absolute magnetization: 0.0001 μB (∫|ρ↑−ρ↓|, with the PAW one-centre terms)
E sigma→0 (E₀):  -116429.416241 eV

Our DFT code, spin-polarised r²SCAN, polymorph S5, seeded moments: opposed 1 (some lines and columns)
Crystal: 37 atoms, lattice volume = 922.355 Å³
Starting moments: Σ|m| = 37 μB on 37 of 37 sites
SCF iter   1: F=-115777.168576 eV  dr2=7.25e2  M=-0.793 μB ∫|m|=7.989 μB
SCF iter   2: F=-116397.008210 eV  dr2=4.60e1  M=0.178 μB ∫|m|=5.248 μB
SCF iter  11: F=-116429.415209 eV  dr2=9.03e-4  M=0.000 μB ∫|m|=0.061 μB
SCF iter  20: F=-116429.416241 eV  dr2=1.04e-9  M=0.000 μB ∫|m|=0.000 μB
SCF converged after 20 iterations
Magnetization: 0.0000 μB (185.0000 up, 185.0000 down)
Absolute magnetization: 0.0001 μB (∫|ρ↑−ρ↓|, with the PAW one-centre terms)
E sigma→0 (E₀):  -116429.416241 eV

Our DFT code, spin-polarised r²SCAN, polymorph S5, seeded moments: opposed 2 (some lines and columns)
Crystal: 37 atoms, lattice volume = 922.355 Å³
Starting moments: Σ|m| = 37 μB on 37 of 37 sites
SCF iter   1: F=-115771.257416 eV  dr2=7.31e2  M=0.552 μB ∫|m|=7.407 μB
SCF iter   2: F=-116385.043676 eV  dr2=5.90e1  M=1.113 μB ∫|m|=5.112 μB
SCF iter  11: F=-116429.413048 eV  dr2=3.41e-3  M=0.000 μB ∫|m|=0.209 μB
SCF iter  21: F=-116429.416241 eV  dr2=1.20e-9  M=0.000 μB ∫|m|=0.000 μB
SCF converged after 21 iterations
Magnetization: 0.0000 μB (185.0000 up, 185.0000 down)
Absolute magnetization: 0.0001 μB (∫|ρ↑−ρ↓|, with the PAW one-centre terms)
E sigma→0 (E₀):  -116429.416241 eV

Our DFT code, spin-polarised r²SCAN, polymorph S6, seeded moments: parallel (some lines and columns)
Crystal: 37 atoms, lattice volume = 936.191 Å³
Starting moments: Σ|m| = 37 μB on 37 of 37 sites
SCF iter   1: F=-115801.376723 eV  dr2=7.01e2  M=5.566 μB ∫|m|=6.260 μB
SCF iter   2: F=-116392.620920 eV  dr2=5.04e1  M=1.962 μB ∫|m|=3.318 μB
SCF iter  10: F=-116429.506081 eV  dr2=5.83e-3  M=0.000 μB ∫|m|=0.062 μB
SCF iter  19: F=-116429.508179 eV  dr2=4.76e-9  M=0.000 μB ∫|m|=0.000 μB
SCF converged after 19 iterations
Magnetization: 0.0000 μB (185.0000 up, 185.0000 down)
Absolute magnetization: 0.0001 μB (∫|ρ↑−ρ↓|, with the PAW one-centre terms)
E sigma→0 (E₀):  -116429.508179 eV

Our DFT code, spin-polarised r²SCAN, polymorph S6, seeded moments: opposed 1 (some lines and columns)
Crystal: 37 atoms, lattice volume = 936.191 Å³
Starting moments: Σ|m| = 37 μB on 37 of 37 sites
SCF iter   1: F=-115836.824621 eV  dr2=6.65e2  M=0.158 μB ∫|m|=7.920 μB
SCF iter   2: F=-116408.343248 eV  dr2=3.28e1  M=0.000 μB ∫|m|=4.907 μB
SCF iter  10: F=-116429.506747 eV  dr2=5.03e-4  M=0.000 μB ∫|m|=0.170 μB
SCF iter  19: F=-116429.508179 eV  dr2=5.10e-10  M=0.000 μB ∫|m|=0.000 μB
SCF converged after 19 iterations
Magnetization: 0.0000 μB (185.0000 up, 185.0000 down)
Absolute magnetization: 0.0001 μB (∫|ρ↑−ρ↓|, with the PAW one-centre terms)
E sigma→0 (E₀):  -116429.508179 eV

Our DFT code, spin-polarised r²SCAN, polymorph S6, seeded moments: opposed 2 (some lines and columns)
Crystal: 37 atoms, lattice volume = 936.191 Å³
Starting moments: Σ|m| = 37 μB on 37 of 37 sites
SCF iter   1: F=-115830.640469 eV  dr2=6.72e2  M=0.436 μB ∫|m|=8.102 μB
SCF iter   2: F=-116381.097857 eV  dr2=6.35e1  M=-0.095 μB ∫|m|=5.304 μB
SCF iter  12: F=-116429.506182 eV  dr2=1.50e-3  M=0.000 μB ∫|m|=0.177 μB
SCF iter  23: F=-116429.508179 eV  dr2=3.75e-10  M=0.000 μB ∫|m|=0.000 μB
SCF converged after 23 iterations
Magnetization: 0.0000 μB (185.0000 up, 185.0000 down)
Absolute magnetization: 0.0001 μB (∫|ρ↑−ρ↓|, with the PAW one-centre terms)
E sigma→0 (E₀):  -116429.508179 eV

Our DFT code, spin-polarised r²SCAN, polymorph S7, seeded moments: parallel (some lines and columns)
Crystal: 37 atoms, lattice volume = 924.489 Å³
Starting moments: Σ|m| = 37 μB on 37 of 37 sites
SCF iter   1: F=-115755.582210 eV  dr2=7.46e2  M=6.119 μB ∫|m|=6.706 μB
SCF iter   2: F=-116347.909887 eV  dr2=9.88e1  M=4.000 μB ∫|m|=4.898 μB
SCF iter  10: F=-116429.388198 eV  dr2=1.79e-3  M=0.000 μB ∫|m|=0.152 μB
SCF iter  19: F=-116429.389875 eV  dr2=6.14e-10  M=0.000 μB ∫|m|=0.000 μB
SCF converged after 19 iterations
Magnetization: 0.0000 μB (185.0000 up, 185.0000 down)
Absolute magnetization: 0.0001 μB (∫|ρ↑−ρ↓|, with the PAW one-centre terms)
E sigma→0 (E₀):  -116429.389875 eV

Our DFT code, spin-polarised r²SCAN, polymorph S7, seeded moments: opposed 1 (some lines and columns)
Crystal: 37 atoms, lattice volume = 924.489 Å³
Starting moments: Σ|m| = 37 μB on 37 of 37 sites
SCF iter   1: F=-115769.981843 eV  dr2=7.32e2  M=-0.680 μB ∫|m|=8.173 μB
SCF iter   2: F=-116383.972499 eV  dr2=5.97e1  M=0.578 μB ∫|m|=5.764 μB
SCF iter  12: F=-116429.386603 eV  dr2=2.58e-3  M=0.000 μB ∫|m|=0.216 μB
SCF iter  23: F=-116429.389875 eV  dr2=5.43e-10  M=0.000 μB ∫|m|=0.000 μB
SCF converged after 23 iterations
Magnetization: 0.0000 μB (185.0000 up, 185.0000 down)
Absolute magnetization: 0.0001 μB (∫|ρ↑−ρ↓|, with the PAW one-centre terms)
E sigma→0 (E₀):  -116429.389875 eV

Our DFT code, spin-polarised r²SCAN, polymorph S7, seeded moments: opposed 2 (some lines and columns)
Crystal: 37 atoms, lattice volume = 924.489 Å³
Starting moments: Σ|m| = 37 μB on 37 of 37 sites
SCF iter   1: F=-115770.475570 eV  dr2=7.31e2  M=0.603 μB ∫|m|=7.794 μB
SCF iter   2: F=-116376.069079 eV  dr2=6.82e1  M=-0.637 μB ∫|m|=5.501 μB
SCF iter  12: F=-116429.387654 eV  dr2=2.01e-3  M=0.000 μB ∫|m|=0.167 μB
SCF iter  23: F=-116429.389875 eV  dr2=3.34e-10  M=0.000 μB ∫|m|=0.000 μB
SCF converged after 23 iterations
Magnetization: 0.0000 μB (185.0000 up, 185.0000 down)
Absolute magnetization: 0.0001 μB (∫|ρ↑−ρ↓|, with the PAW one-centre terms)
E sigma→0 (E₀):  -116429.389875 eV

Our DFT code, spin-polarised r²SCAN, polymorph S8, seeded moments: parallel (some lines and columns)
Crystal: 37 atoms, lattice volume = 959.047 Å³
Starting moments: Σ|m| = 37 μB on 37 of 37 sites
SCF iter   1: F=-115808.874315 eV  dr2=6.92e2  M=5.557 μB ∫|m|=6.442 μB
SCF iter   2: F=-116382.870997 eV  dr2=6.13e1  M=2.457 μB ∫|m|=3.740 μB
SCF iter  11: F=-116429.568115 eV  dr2=2.38e-3  M=0.000 μB ∫|m|=0.117 μB
SCF iter  21: F=-116429.569240 eV  dr2=1.47e-9  M=0.000 μB ∫|m|=0.000 μB
SCF converged after 21 iterations
Magnetization: 0.0000 μB (185.0000 up, 185.0000 down)
Absolute magnetization: 0.0000 μB (∫|ρ↑−ρ↓|, with the PAW one-centre terms)
E sigma→0 (E₀):  -116429.569240 eV

Our DFT code, spin-polarised r²SCAN, polymorph S8, seeded moments: opposed 1 (some lines and columns)
Crystal: 37 atoms, lattice volume = 959.047 Å³
Starting moments: Σ|m| = 37 μB on 37 of 37 sites
SCF iter   1: F=-115807.390237 eV  dr2=6.93e2  M=-0.728 μB ∫|m|=8.377 μB
SCF iter   2: F=-116408.346667 eV  dr2=3.29e1  M=0.000 μB ∫|m|=4.816 μB
SCF iter  11: F=-116429.568996 eV  dr2=1.41e-4  M=0.000 μB ∫|m|=0.080 μB
SCF iter  20: F=-116429.569240 eV  dr2=2.76e-10  M=0.000 μB ∫|m|=0.000 μB
SCF converged after 20 iterations
Magnetization: 0.0000 μB (185.0000 up, 185.0000 down)
Absolute magnetization: 0.0001 μB (∫|ρ↑−ρ↓|, with the PAW one-centre terms)
E sigma→0 (E₀):  -116429.569240 eV

Our DFT code, spin-polarised r²SCAN, polymorph S8, seeded moments: opposed 2 (some lines and columns)
Crystal: 37 atoms, lattice volume = 959.047 Å³
Starting moments: Σ|m| = 37 μB on 37 of 37 sites
SCF iter   1: F=-115810.571258 eV  dr2=6.90e2  M=0.788 μB ∫|m|=8.156 μB
SCF iter   2: F=-116402.853834 eV  dr2=3.96e1  M=0.000 μB ∫|m|=4.434 μB
SCF iter  11: F=-116429.569058 eV  dr2=1.36e-4  M=0.000 μB ∫|m|=0.062 μB
SCF iter  20: F=-116429.569240 eV  dr2=3.69e-10  M=0.000 μB ∫|m|=0.000 μB
SCF converged after 20 iterations
Magnetization: 0.0000 μB (185.0000 up, 185.0000 down)
Absolute magnetization: 0.0001 μB (∫|ρ↑−ρ↓|, with the PAW one-centre terms)
E sigma→0 (E₀):  -116429.569240 eV
